# Thermodynamic integration for S42: TbPrHf2F14

Its self-consistent runs, the preliminary ones and those for corrections included. Energies and band edges depend on the cutoff and k-points, and different programs and functionals share no zero
| Program | Functional | Cutoff (eV) | Cell | Å³/atom | k-points | Energy (eV) | Pressure (GPa) | Largest force (eV/Å) |
| --- | --- | --- | --- | --- | --- | --- | --- | --- |
| VASP | r2scan+rvv10 (4f in the core) | 600 | Pr2Tb2Hf4F28 | 12.800 | 12 | −543.15041 | −0.027 | 0.0510 |
| VASP | r2scan+rvv10 (4f in the core) | 600 | Pr4Tb4Hf8F56 | 13.448 | 6 | −1066.22415 | −1.611 | 4.2773 |
| VASP | r2scan+rvv10 (4f in the core) | 600 | Pr4Tb4Hf8F56 | 14.218 | 6 | −1068.12835 | −1.642 | 4.3068 |
| VASP | r2scan+rvv10 (4f in the core) | 600 | Pr4Tb4Hf8F56 | 15.285 | 6 | −1052.22334 | 2.058 | 12.1058 |
| VASP | r2scan+rvv10 (4f in the core) | 600 | Pr4Tb4Hf8F56 | 12.757 | 6 | −1082.22572 | 0.219 | 2.3156 |
| VASP | r2scan+rvv10 (4f in the core) | 600 | Pr4Tb4Hf8F56 | 15.722 | 6 | −1051.96316 | −1.368 | 7.5925 |
| VASP | r2scan+rvv10 (4f in the core) | 600 | Pr4Tb4Hf8F56 | 15.318 | 6 | −1056.34055 | −0.274 | 5.5804 |
| VASP | r2scan+rvv10 (4f in the core) | 600 | Pr4Tb4Hf8F56 | 13.528 | 6 | −1073.27452 | −0.700 | 6.0158 |
| VASP | r2scan+rvv10 (4f in the core) | 600 | Pr4Tb4Hf8F56 | 13.857 | 6 | −1075.92322 | −2.179 | 5.1239 |
| VASP | r2scan+rvv10 (4f in the core) | 600 | Pr4Tb4Hf8F56 | 15.149 | 6 | −1057.85725 | −0.634 | 7.8744 |
| VASP | r2scan+rvv10 (4f in the core) | 600 | Pr4Tb4Hf8F56 | 14.071 | 6 | −1076.66118 | −5.715 | 3.7908 |
| VASP | r2scan+rvv10 (4f in the core) | 600 | Pr4Tb4Hf8F56 | 13.184 | 6 | −1082.60815 | −1.427 | 3.4892 |
| VASP | r2scan+rvv10 (4f in the core) | 600 | Pr4Tb4Hf8F56 | 12.983 | 6 | −1079.81495 | −0.165 | 4.4862 |
| VASP | r2scan+rvv10 (4f in the core) | 600 | Pr4Tb4Hf8F56 | 16.954 | 6 | −1051.76550 | −1.569 | 10.1019 |
